# A shear to the peak of the stress for F2-1: Cs15Na3Nb2V2AsPO24

Its self-consistent runs, the preliminary ones and those for corrections included. Energies and band edges depend on the cutoff and k-points, and different programs and functionals share no zero. A gap that is reported also takes in k-points off these meshes
| Program | Functional | Cutoff (eV) | Cell | Å³/atom | k-points | Energy (eV) | Band edges on its mesh (eV) | Pressure (GPa) | Largest force (eV/Å) |
| --- | --- | --- | --- | --- | --- | --- | --- | --- | --- |
| Our DFT code | r2scan+rvv10 | 500 | Cs15Na3Nb2V2As1P1O24 | 21.009 | 7 | −123986.02276 | 5.1741 9.3240 | 0.002 | 0.0080 |
| Our DFT code | r2scan+rvv10 | 500 | Cs15Na3Nb2V2As1P1O24 | 21.009 | 26 | −123986.02280 | 5.1740 9.3200 | 0.002 | 0.0080 |
| Our DFT code | r2scan+rvv10 | 500 | Cs15Na3Nb2V2As1P1O24 | 21.009 | 10 | −123986.01305 | 5.1733 9.3226 | 0.020 | 0.0013 |
| Our DFT code | r2scan+rvv10 | 500 | Cs15Na3Nb2V2As1P1O24 | 21.219 | 10 | −123985.99973 | 5.0807 9.2233 | −0.320 | 0.0013 |
| Our DFT code | r2scan+rvv10 | 500 | Cs15Na3Nb2V2As1P1O24 | 21.219 | 10 | −123985.99975 | 5.0922 9.2271 | −0.331 | 0.0009 |
| Our DFT code | r2scan+rvv10 | 500 | Cs15Na3Nb2V2As1P1O24 | 21.219 | 10 | −123985.99828 | 5.0955 9.2250 | −0.334 | 0.0009 |
| Our DFT code | r2scan+rvv10 | 500 | Cs15Na3Nb2V2As1P1O24 | 21.009 | 10 | −123986.00855 | 5.1709 9.3208 | 0.021 | 0.0009 |
| Our DFT code | r2scan+rvv10 | 500 | Cs15Na3Nb2V2As1P1O24 | 21.009 | 10 | −123986.00703 | 5.1760 9.3204 | 0.015 | 0.0020 |
| Our DFT code | r2scan+rvv10 | 500 | Cs15Na3Nb2V2As1P1O24 | 21.021 | 10 | −123986.01325 | 5.1693 9.3172 | −0.001 | 0.0012 |
| Our DFT code | r2scan+rvv10 | 500 | Cs15Na3Nb2V2As1P1O24 | 21.055 | 10 | −123985.87339 | 5.1607 9.2985 | 0.026 | 0.0011 |
| Our DFT code | r2scan+rvv10 | 500 | Cs15Na3Nb2V2As1P1O24 | 21.065 | 10 | −123985.87463 | 5.1620 9.2961 | 0.007 | 0.0005 |
| Our DFT code | r2scan+rvv10 | 500 | Cs15Na3Nb2V2As1P1O24 | 21.068 | 10 | −123985.87452 | 5.1626 9.2957 | 0.000 | 0.0010 |
| Our DFT code | r2scan+rvv10 | 500 | Cs15Na3Nb2V2As1P1O24 | 21.125 | 10 | −123985.47324 | 5.1384 9.2807 | 0.088 | 0.0006 |
| Our DFT code | r2scan+rvv10 | 500 | Cs15Na3Nb2V2As1P1O24 | 21.160 | 10 | −123985.47454 | 5.1253 9.2659 | 0.011 | 0.0012 |
| Our DFT code | r2scan+rvv10 | 500 | Cs15Na3Nb2V2As1P1O24 | 21.175 | 10 | −123985.47939 | 5.1218 9.2553 | −0.016 | 0.0010 |
| Our DFT code | r2scan+rvv10 | 500 | Cs15Na3Nb2V2As1P1O24 | 21.167 | 10 | −123985.47931 | 5.1234 9.2582 | −0.002 | 0.0011 |
| Our DFT code | r2scan+rvv10 | 500 | Cs15Na3Nb2V2As1P1O24 | 21.253 | 10 | −123984.94522 | 5.0623 9.1980 | 0.011 | 0.0012 |
| Our DFT code | r2scan+rvv10 | 500 | Cs15Na3Nb2V2As1P1O24 | 21.263 | 10 | −123984.96597 | 5.0617 9.1863 | −0.007 | 0.0014 |
| Our DFT code | r2scan+rvv10 | 500 | Cs15Na3Nb2V2As1P1O24 | 21.260 | 10 | −123984.96278 | 5.0618 9.1899 | −0.003 | 0.0009 |
| Our DFT code | r2scan+rvv10 | 500 | Cs15Na3Nb2V2As1P1O24 | 21.348 | 10 | −123984.33429 | 5.0112 9.1371 | 0.104 | 0.0014 |
| Our DFT code | r2scan+rvv10 | 500 | Cs15Na3Nb2V2As1P1O24 | 21.425 | 10 | −123984.34680 | 4.9913 9.1099 | −0.005 | 0.0020 |
| Our DFT code | r2scan+rvv10 | 500 | Cs15Na3Nb2V2As1P1O24 | 21.438 | 10 | −123984.35510 | 4.9911 9.1052 | −0.013 | 0.0021 |
| Our DFT code | r2scan+rvv10 | 500 | Cs15Na3Nb2V2As1P1O24 | 21.433 | 10 | −123984.35696 | 4.9932 9.1072 | −0.002 | 0.0016 |
| Our DFT code | r2scan+rvv10 | 500 | Cs15Na3Nb2V2As1P1O24 | 21.594 | 10 | −123983.86283 | 5.0622 8.8031 | 0.116 | 0.0009 |
| Our DFT code | r2scan+rvv10 | 500 | Cs15Na3Nb2V2As1P1O24 | 21.713 | 10 | −123984.38842 | 5.0372 8.2782 | −0.517 | 0.0011 |
| Our DFT code | r2scan+rvv10 | 500 | Cs15Na3Nb2V2As1P1O24 | 21.803 | 10 | −123984.40064 | 4.9369 8.3067 | −0.751 | 0.0014 |
| Our DFT code | r2scan+rvv10 | 500 | Cs15Na3Nb2V2As1P1O24 | 21.648 | 10 | −123984.51707 | 5.0296 8.3193 | −0.543 | 0.0014 |
| Our DFT code | r2scan+rvv10 | 500 | Cs15Na3Nb2V2As1P1O24 | 21.309 | 10 | −123984.64024 | 5.1896 8.4291 | −0.001 | 0.0007 |
| Our DFT code | r2scan+rvv10 | 500 | Cs15Na3Nb2V2As1P1O24 | 21.259 | 10 | −123984.67976 | 5.1974 8.4427 | 0.106 | 0.0015 |
| Our DFT code | r2scan+rvv10 | 500 | Cs15Na3Nb2V2As1P1O24 | 21.297 | 10 | −123984.68850 | 5.1705 8.4318 | 0.058 | 0.0008 |
| Our DFT code | r2scan+rvv10 | 500 | Cs15Na3Nb2V2As1P1O24 | 21.337 | 10 | −123984.68929 | 5.1504 8.4088 | 0.003 | 0.0020 |
| Our DFT code | r2scan+rvv10 | 500 | Cs15Na3Nb2V2As1P1O24 | 21.338 | 10 | −123984.68933 | 5.1508 8.4088 | 0.000 | 0.0010 |
| Our DFT code | r2scan+rvv10 | 500 | Cs15Na3Nb2V2As1P1O24 | 21.348 | 10 | −123984.66733 | 5.0229 9.1466 | −0.025 | 0.0016 |
| Our DFT code | r2scan+rvv10 | 500 | Cs15Na3Nb2V2As1P1O24 | 21.329 | 10 | −123984.66559 | 5.0288 9.1549 | −0.000 | 0.0009 |
| Our DFT code | r2scan+rvv10 | 500 | Cs15Na3Nb2V2As1P1O24 | 21.515 | 10 | −123984.48819 | 5.1075 8.4892 | −0.244 | 0.0009 |
| Our DFT code | r2scan+rvv10 | 500 | Cs15Na3Nb2V2As1P1O24 | 21.455 | 10 | −123984.69424 | 5.0823 8.4817 | −0.243 | 0.0010 |
| Our DFT code | r2scan+rvv10 | 500 | Cs15Na3Nb2V2As1P1O24 | 21.293 | 10 | −123984.71263 | 5.1282 8.5938 | −0.015 | 0.0020 |
| Our DFT code | r2scan+rvv10 | 500 | Cs15Na3Nb2V2As1P1O24 | 21.278 | 10 | −123984.71278 | 5.1383 8.5944 | 0.015 | 0.0005 |
| Our DFT code | r2scan+rvv10 | 500 | Cs15Na3Nb2V2As1P1O24 | 21.288 | 10 | −123984.71284 | 5.1351 8.5903 | −0.003 | 0.0009 |
| Our DFT code | r2scan+rvv10 | 500 | Cs15Na3Nb2V2As1P1O24 | 21.286 | 10 | −123984.71287 | 5.1356 8.5918 | −0.000 | 0.0013 |
| Our DFT code | r2scan+rvv10 | 500 | Cs15Na3Nb2V2As1P1O24 | 21.381 | 10 | −123984.51226 | 5.0097 9.1308 | −0.008 | 0.0008 |
| Our DFT code | r2scan+rvv10 | 500 | Cs15Na3Nb2V2As1P1O24 | 21.484 | 10 | −123984.20238 | 4.9844 9.0684 | 0.018 | 0.0006 |
| Our DFT code | r2scan+rvv10 | 500 | Cs15Na3Nb2V2As1P1O24 | 21.498 | 10 | −123984.53574 | 5.0962 8.5778 | −0.264 | 0.0015 |
| Our DFT code | r2scan+rvv10 | 500 | Cs15Na3Nb2V2As1P1O24 | 21.475 | 10 | −123984.68526 | 5.0700 8.5329 | −0.287 | 0.0008 |
| Our DFT code | r2scan+rvv10 | 500 | Cs15Na3Nb2V2As1P1O24 | 21.260 | 10 | −123984.71717 | 5.1295 8.6874 | 0.053 | 0.0011 |
| Our DFT code | r2scan+rvv10 | 500 | Cs15Na3Nb2V2As1P1O24 | 21.295 | 10 | −123984.72248 | 5.1214 8.6573 | −0.019 | 0.0007 |
| Our DFT code | r2scan+rvv10 | 500 | Cs15Na3Nb2V2As1P1O24 | 21.284 | 10 | −123984.72252 | 5.1269 8.6623 | −0.001 | 0.0008 |
| Our DFT code | r2scan+rvv10 | 500 | Cs15Na3Nb2V2As1P1O24 | 21.285 | 10 | −123984.72254 | 5.1268 8.6638 | −0.002 | 0.0015 |
